# Powder patterns and thermal motion: Al5Bi2Cl21, polymorph S515

DFT here is VASP in r²SCAN+rVV10.

The nominal charges in Al5Bi2Cl21 are Al +3, Bi +3 and Cl -1.

Conventional cell of polymorph S515 at 300 K, from DFT's static cell and the learned potential's expansion by zero-point and thermal motion together
| Space group | a (Å) | b | c | α (°) | β | γ |
| --- | --- | --- | --- | --- | --- | --- |
| P1 | 9.575 | 9.872 | 18.678 | 84.6 | 79.2 | 86.2 |

Its highest X-ray peaks from 2θ = 3.1° to 70°, simulated for a wavelength of 1.5406 Å and lines 0.12° wide, each given by the reflection that adds the most at its top, and how far the learned potential's own cell would shift that
| h k l | d (Å) | 2θ (°) | Peak's height (highest = 100) | Shift in 2θ (°) |
| --- | --- | --- | --- | --- |
| 0 1 1 | 8.968 | 9.86 | 100 | −0.02 |
| 0 1 −1 | 8.360 | 10.57 | 24 | 0.02 |
| 1 0 −1 | 7.796 | 11.34 | 34 | −0.01 |
| 1 1 0 | 6.960 | 12.71 | 62 | −0.02 |
| 1 −1 0 | 6.626 | 13.35 | 61 | −0.04 |
| 1 0 3 | 5.601 | 15.81 | 31 | 0.02 |

Mean square displacements in S515 at 300 K, in the learned potential (Å²)
| Al | Cl | Bi |
| --- | --- | --- |
| 0.0421 | 0.0674 | 0.0384 |

Limits and warnings
Texture, absorption, anomalous scattering and diffuse scattering are left out.
With the force constants interpolated between the supercell's own wave vectors, S515 has imaginary modes down to 0.14i THz, which are left out of any sum that meets them. At q = (−1/12, −1/12, −1/6) in the conventional cell's reciprocal axes, interpolation gives 0.14i THz, and a supercell that holds that wave vector gives 0.15 THz. So that mode is an artefact of the interpolation.
In S515 43% of the rms force at 300 K isn't harmonic, so its values at that temperature and above are rough.
No separate long-range electric term is added to the phonons, so the splitting of longitudinal from transverse optical modes is missing at Γ and rough near it.
